# A search for the first reaction for S6: Tl4Bi3Sb13

Its self-consistent runs, the preliminary ones and those for corrections included. Energies and band edges depend on the cutoff and k-points, and different programs and functionals share no zero
| Program | Functional | Cutoff (eV) | Cell | Å³/atom | k-points | Energy (eV) | Pressure (GPa) | Largest force (eV/Å) |
| --- | --- | --- | --- | --- | --- | --- | --- | --- |
| VASP | r2scan+rvv10 (spin) | 500 | Sb1Bi1 | 33.947 | 13 | −83.26436 |  | 0.1441 |
| VASP | r2scan+rvv10 | 600 | Sb1Bi1 | 33.571 | 13 | −83.28290 | 0.007 | 0.0181 |
| VASP | r2scan+rvv10 | 600 | Sb1Bi1 | 33.571 | 44 | −83.22922 | 0.111 | 0.2502 |
| VASP | r2scan+rvv10 | 600 | Sb1Bi1 | 33.233 | 44 | −83.23636 | −0.015 | 0.0023 |
| VASP | r2scan+rvv10 (spin) | 500 | Tl6Sb2 | 32.352 | 9 | −366.47746 |  | 0.0326 |
| VASP | r2scan+rvv10 | 600 | Tl6Sb2 | 30.336 | 9 | −366.65388 | 0.043 | 0.0132 |
| VASP | r2scan+rvv10 | 600 | Tl6Sb2 | 30.336 | 40 | −366.58746 | 0.023 | 0.0115 |
| VASP | r2scan+rvv10 (spin) | 500 | O8Sb4Tl4 | 21.134 | 8 | −377.29358 |  | 0.0852 |
| VASP | r2scan+rvv10 | 600 | O8Sb4Tl4 | 19.842 | 5 | −377.34311 | 0.072 | 0.0124 |
| VASP | r2scan+rvv10 | 600 | O8Sb4Tl4 | 19.842 | 22 | −377.37911 | 0.003 | 0.0414 |
| VASP | r2scan+rvv10 (spin) | 500 | Sb11Bi1 | 31.934 | 8 | −336.37025 |  | 0.1683 |
| VASP | r2scan+rvv10 | 600 | Sb11Bi1 | 31.731 | 8 | −336.43074 | −0.032 | 0.0212 |
| VASP | r2scan+rvv10 | 600 | Sb11Bi1 | 31.731 | 24 | −336.41964 | −0.127 | 0.1569 |
| VASP | r2scan+rvv10 | 600 | Sb11Bi1 | 31.731 | 46 | −336.48697 | −0.157 | 0.1338 |
| VASP | r2scan+rvv10 | 600 | Sb11Bi1 | 31.342 | 46 | −336.51599 | −0.066 | 0.0127 |
| VASP | r2scan+rvv10 (spin) | 500 | Bi6Sb4 | 34.789 | 8 | −448.69453 |  | 0.1855 |
| VASP | r2scan+rvv10 | 600 | Bi6Sb4 | 33.367 | 8 | −448.97139 | 0.031 | 0.0186 |
| VASP | r2scan+rvv10 | 600 | Bi6Sb4 | 33.380 | 8 | −448.97145 | 0.038 | 0.0106 |
| VASP | r2scan+rvv10 | 600 | Bi6Sb4 | 33.380 | 24 | −448.43006 | 0.116 | 0.2086 |
| VASP | r2scan+rvv10 | 600 | Bi6Sb4 | 33.717 | 24 | −448.57263 | 0.048 | 0.0190 |
| VASP | r2scan+rvv10 (spin) | 500 | Sb2Tl4 | 32.585 | 9 | −261.19098 |  | 0.1098 |
| VASP | r2scan+rvv10 | 600 | Sb2Tl4 | 31.508 | 9 | −261.26289 | 0.011 | 0.0140 |
| VASP | r2scan+rvv10 | 600 | Sb2Tl4 | 31.862 | 15 | −261.24005 | −0.010 | 0.0012 |
| VASP | r2scan+rvv10 | 600 | Sb2Tl4 | 31.525 | 9 | −261.26275 | 0.066 | 0.0154 |
| VASP | r2scan+rvv10 | 600 | Sb2Tl4 | 31.824 | 15 | −261.23956 | 0.000 | 0.0151 |
| VASP | r2scan+rvv10 | 600 | Sb2Tl4 | 31.528 | 9 | −261.26301 | −0.006 | 0.0058 |
| VASP | r2scan+rvv10 | 600 | Sb2Tl4 | 31.625 | 69 | −261.26503 | −0.006 | 0.0086 |
| VASP | r2scan+rvv10 | 600 | Sb2Tl4 | 31.625 | 69 | −261.26504 | 0.006 | 0.0082 |
| VASP | r2scan+rvv10 (spin) | 500 | Bi8Sb4 | 35.161 | 7 | −564.42880 |  | 0.1043 |
| VASP | r2scan+rvv10 | 600 | Bi8Sb4 | 33.910 | 7 | −564.65318 | −0.038 | 0.0221 |
| VASP | r2scan+rvv10 | 600 | Bi8Sb4 | 33.870 | 7 | −564.65317 | −0.005 | 0.0098 |
| VASP | r2scan+rvv10 | 600 | Bi8Sb4 | 33.870 | 22 | −564.18102 | 0.103 | 0.1624 |
| VASP | r2scan+rvv10 | 600 | Bi8Sb4 | 34.200 | 22 | −564.31997 | −0.031 | 0.0161 |
| VASP | r2scan+rvv10 (spin) | 500 | Tl12Bi3Sb1 | 31.162 | 6 | −830.12433 |  | 0.1860 |
| VASP | r2scan+rvv10 | 600 | Tl12Bi3Sb1 | 29.971 | 6 | −830.85238 | −0.009 | 0.0197 |
| VASP | r2scan+rvv10 | 600 | Tl12Bi3Sb1 | 29.971 | 20 | −830.41994 | 0.160 | 0.0234 |
| VASP | r2scan+rvv10 (spin) | 500 | Tl9Bi2Sb1 | 31.111 | 6 | −614.73588 |  | 0.1632 |
| VASP | r2scan+rvv10 | 600 | Tl9Bi2Sb1 | 30.003 | 6 | −615.00849 | −0.008 | 0.0035 |
| VASP | r2scan+rvv10 | 600 | Tl9Bi2Sb1 | 30.003 | 24 | −614.74228 | 0.035 | 0.0141 |
